# Inelastic neutron scattering: TiMn2Se4O2, polymorph S11

The nominal charges in TiMn2Se4O2 are Ti +4, Mn +4, Se -2 and O -2.

Inelastic neutron scattering of polymorph S11: peaks of a powder's coherent one-phonon spectrum at 20 K, from the learned potential's phonons, averaged over Q from 2 to 10 1/Å
A peak is a bin, 1.14 meV wide, that stands over three combined standard errors above the dip between it and any higher one. The search starts after the first bin that lies wholly above 0.1 THz, and at most the ten highest are listed.
| Energy (meV) | THz | S (fm² per meV and atom) | Standard error of S over ten batches of directions |
| --- | --- | --- | --- |
| 5.1 | 1.24 | 0.2193 | ±0.0044 |
| 13.1 | 3.16 | 0.1266 | ±0.0018 |
| 21.0 | 5.08 | 0.1118 | ±0.0020 |
| 24.4 | 5.91 | 0.0722 | ±0.0013 |
| 27.8 | 6.73 | 0.0507 | ±0.0010 |
| 33.5 | 8.11 | 0.0661 | ±0.0009 |
| 38.1 | 9.20 | 0.0249 | ±0.0009 |
| 51.7 | 12.50 | 0.0147 | ±0.0007 |
| 56.2 | 13.60 | 0.0214 | ±0.0009 |
| 86.9 | 21.02 | 0.0264 | ±0.0008 |

Limits and warnings
The bars cover the sampling alone. Incoherent scattering, absorption, scattering by several phonons and the modes' widths are left out, as is which Q and E an instrument can reach.
For Mn in S11 44% of the rms force isn't harmonic at 600 K, so that element's motion is rough from there.
No separate long-range electric term is added to the phonons, so the splitting of longitudinal from transverse optical modes is missing at Γ and rough near it.
The potential has no spins, and magnetic scattering is left out.

Wall time and hardware
The phonons, the pair distributions and the neutron spectra together, in the learned potential, for S11 (18 atoms in the cell): 26 s on one H100 and 20 CPU cores, both shared with up to five other calculations.
